# Valence photoemission: Sc5Sb2H21, polymorph S11 (part 1 of 2)

The nominal charges in Sc5Sb2H21 are Sc +3, Sb +3 and H -1.

An X-ray ejects a valence electron from close to a nucleus, where its orbital is much as in the free atom. So the spectrum is the density of filled states, with each element's s, p, d and f parts weighted by that atomic shell's cross-section: I(E) = Σ (σ/s) × D(E), with s the share that is explained below. The weights fall at different rates as the photons harden, so two photon energies tell the orbitals apart.

The states are from r²SCAN, at a cutoff of 500 eV, on the structure that r²SCAN+rVV10 relaxed, and are repeated in LAK, a meta-GGA of another design, for an error bar. Their energies are Kohn–Sham levels, which put localised bands at too small a binding energy. Spin–orbit splitting, satellites, lifetimes and the angle of emission are left out. Spectra are broadened to 0.6 eV at half height.

A cross-section is for a whole electron, while D(E) counts only the part of each state that lies inside the atoms' spheres. So each cross-section is divided by the share of the free atom's orbital that lies inside the same sphere. That is rough where the share is small, as for a cation's empty outer shells.

Nothing bound by more than 34 eV is shown.

Polymorph S11 has the space group P1 and 56 atoms in its cell. Taken as metals: Sc5Sb2H21, Sb.

For reference, ScH3, H2 and Sb are relaxed in the same way and put through the same calculation. They made up the lowest mixture of competing phases at 0 K in the learned potential of the structure search. DFT may favour another mixture, so a sample that split could hold other phases, with other spectra.

The cross-sections are calculated for free atoms in their ground configurations, in the Hartree–Fock–Slater model, without relativity. For each electron of a shell l they are σ = (4π²αω/3)[l R(l − 1)² + (l + 1) R(l + 1)²]/(2l + 1), with R the radial dipole integral to the continuum. Each orbital is given the cross-section of the element's outermost shell of that kind. Where the filled s or p shell beneath is in the valence too, states within 6 eV of that deep band's peak are given the deep shell's cross-section instead. A d or f part with no such shell in the valence is mostly the neighbours' tails, and gets no weight.

| Shell | Level in the free atom (eV) | Barns per electron at 1.5 keV | Barns per electron at 6 keV | Radius set for the sphere (Å) | Share inside it |
| --- | --- | --- | --- | --- | --- |
| H 1s | -13.6 | 2.94 | 0.0263 | 0.6 | 0.396 |
| H 2p | -3.4 | 0.000827 | 0.00000186 | 0.6 | 0.00616 |
| Sc 4s | -5.9 | 209 | 8.92 | 1.45 | 0.264 |
| Sc 4p | -3.3 | 49.7 | 0.668 | 1.45 | 0.0837 |
| Sc 3p | -39.2 | 1440 | 19 | 1.45 | 0.995 |
| Sc 3d | -7.2 | 56.9 | 0.169 | 1.45 | 0.907 |
| Sb 5s | -14.9 | 737 | 50.7 | 1.39 | 0.737 |
| Sb 5p | -7.3 | 516 | 23.3 | 1.39 | 0.503 |
| Sb 4d | -43.0 | 4230 | 58.2 | 1.39 | 0.998 |

## Sc5Sb2H21, polymorph S11

In r²SCAN, on a 6×6×3 mesh, the Fermi level is at 2.6461 eV. The settings and the last cycles are below, and then, as a sample of VASP's projections, those of the highest filled band at the first k-point. The atoms are 42 H, 10 Sc, 4 Sb, in that order.

```
ENCUT = 500
ISMEAR = 0
SIGMA = 0.1
METAGGA = R2SCAN
LORBIT = 1
RWIGS = 0.6 1.45 1.39

       N       E                     dE             d eps       ncg     rms          rms(c)
DAV:   8    -0.406441785987E+03    0.33111E-04   -0.72255E-04 24664   0.279E-01    0.309E-02
DAV:   9    -0.406441799906E+03   -0.13919E-04   -0.37299E-04 22584   0.166E-01
   1 F= -.40644180E+03 E0= -.40643350E+03  d E =-.165972E-01

band   105 # energy    1.49449115 # occ.  2.00000000
ion      s     py     pz     px    dxy    dyz    dz2    dxz  x2-y2  fy3x2   fxyz   fyz2    fz3   fxz2   fzx2    fx3    tot
    1  0.000  0.000  0.000  0.000  0.000  0.000  0.000  0.000  0.000  0.000  0.000  0.000  0.000  0.000  0.000  0.000  0.000
    2  0.000  0.000  0.000  0.000  0.000  0.000  0.000  0.000  0.000  0.000  0.000  0.000  0.000  0.000  0.000  0.000  0.000
    3  0.000  0.000  0.000  0.000  0.000  0.000  0.000  0.000  0.000  0.000  0.000  0.000  0.000  0.000  0.000  0.000  0.000
    4  0.000  0.000  0.000  0.000  0.000  0.000  0.000  0.000  0.000  0.000  0.000  0.000  0.000  0.000  0.000  0.000  0.000
    5  0.006  0.000  0.000  0.000  0.000  0.000  0.000  0.000  0.000  0.000  0.000  0.000  0.000  0.000  0.000  0.000  0.006
    6  0.000  0.000  0.000  0.000  0.000  0.000  0.000  0.000  0.000  0.000  0.000  0.000  0.000  0.000  0.000  0.000  0.000
    7  0.016  0.000  0.000  0.000  0.000  0.000  0.000  0.000  0.000  0.000  0.000  0.000  0.000  0.000  0.000  0.000  0.016
    8  0.013  0.000  0.000  0.000  0.000  0.000  0.000  0.000  0.000  0.000  0.000  0.000  0.000  0.000  0.000  0.000  0.013
    9  0.000  0.000  0.000  0.000  0.000  0.000  0.000  0.000  0.000  0.000  0.000  0.000  0.000  0.000  0.000  0.000  0.000
   10  0.000  0.000  0.000  0.000  0.000  0.000  0.000  0.000  0.000  0.000  0.000  0.000  0.000  0.000  0.000  0.000  0.000
   11  0.007  0.000  0.000  0.000  0.000  0.000  0.000  0.000  0.000  0.000  0.000  0.000  0.000  0.000  0.000  0.000  0.008
   12  0.017  0.000  0.000  0.000  0.000  0.000  0.000  0.000  0.000  0.000  0.000  0.000  0.000  0.000  0.000  0.000  0.017
   13  0.000  0.000  0.000  0.000  0.000  0.000  0.000  0.000  0.000  0.000  0.000  0.000  0.000  0.000  0.000  0.000  0.000
   14  0.000  0.000  0.000  0.000  0.000  0.000  0.000  0.000  0.000  0.000  0.000  0.000  0.000  0.000  0.000  0.000  0.000
   15  0.001  0.000  0.000  0.000  0.000  0.000  0.000  0.000  0.000  0.000  0.000  0.000  0.000  0.000  0.000  0.000  0.001
   16  0.006  0.000  0.000  0.000  0.000  0.000  0.000  0.000  0.000  0.000  0.000  0.000  0.000  0.000  0.000  0.000  0.006
   17  0.004  0.000  0.000  0.000  0.000  0.000  0.000  0.000  0.000  0.000  0.000  0.000  0.000  0.000  0.000  0.000  0.004
   18  0.013  0.000  0.000  0.000  0.000  0.000  0.000  0.000  0.000  0.000  0.000  0.000  0.000  0.000  0.000  0.000  0.013
   19  0.000  0.000  0.000  0.000  0.000  0.000  0.000  0.000  0.000  0.000  0.000  0.000  0.000  0.000  0.000  0.000  0.000
   20  0.004  0.000  0.000  0.000  0.000  0.000  0.000  0.000  0.000  0.000  0.000  0.000  0.000  0.000  0.000  0.000  0.004
   21  0.000  0.000  0.000  0.000  0.000  0.000  0.000  0.000  0.000  0.000  0.000  0.000  0.000  0.000  0.000  0.000  0.000
   22  0.000  0.000  0.000  0.000  0.000  0.000  0.000  0.000  0.000  0.000  0.000  0.000  0.000  0.000  0.000  0.000  0.000
   23  0.003  0.000  0.000  0.000  0.000  0.000  0.000  0.000  0.000  0.000  0.000  0.000  0.000  0.000  0.000  0.000  0.003
   24  0.003  0.000  0.000  0.000  0.000  0.000  0.000  0.000  0.000  0.000  0.000  0.000  0.000  0.000  0.000  0.000  0.003
   25  0.000  0.000  0.000  0.000  0.000  0.000  0.000  0.000  0.000  0.000  0.000  0.000  0.000  0.000  0.000  0.000  0.000
   26  0.007  0.000  0.000  0.000  0.000  0.000  0.000  0.000  0.000  0.000  0.000  0.000  0.000  0.000  0.000  0.000  0.008
   27  0.000  0.000  0.000  0.000  0.000  0.000  0.000  0.000  0.000  0.000  0.000  0.000  0.000  0.000  0.000  0.000  0.000
   28  0.002  0.000  0.000  0.000  0.000  0.000  0.000  0.000  0.000  0.000  0.000  0.000  0.000  0.000  0.000  0.000  0.002
   29  0.000  0.000  0.000  0.000  0.000  0.000  0.000  0.000  0.000  0.000  0.000  0.000  0.000  0.000  0.000  0.000  0.000
   30  0.000  0.000  0.000  0.000  0.000  0.000  0.000  0.000  0.000  0.000  0.000  0.000  0.000  0.000  0.000  0.000  0.000
   31  0.000  0.000  0.000  0.000  0.000  0.000  0.000  0.000  0.000  0.000  0.000  0.000  0.000  0.000  0.000  0.000  0.000
   32  0.006  0.000  0.000  0.000  0.000  0.000  0.000  0.000  0.000  0.000  0.000  0.000  0.000  0.000  0.000  0.000  0.006
   33  0.001  0.000  0.000  0.000  0.000  0.000  0.000  0.000  0.000  0.000  0.000  0.000  0.000  0.000  0.000  0.000  0.001
   34  0.000  0.000  0.000  0.000  0.000  0.000  0.000  0.000  0.000  0.000  0.000  0.000  0.000  0.000  0.000  0.000  0.000
   35  0.000  0.000  0.000  0.000  0.000  0.000  0.000  0.000  0.000  0.000  0.000  0.000  0.000  0.000  0.000  0.000  0.000
   36  0.017  0.000  0.000  0.000  0.000  0.000  0.000  0.000  0.000  0.000  0.000  0.000  0.000  0.000  0.000  0.000  0.017
   37  0.006  0.000  0.000  0.000  0.000  0.000  0.000  0.000  0.000  0.000  0.000  0.000  0.000  0.000  0.000  0.000  0.006
   38  0.016  0.000  0.000  0.000  0.000  0.000  0.000  0.000  0.000  0.000  0.000  0.000  0.000  0.000  0.000  0.000  0.016
   39  0.002  0.000  0.000  0.000  0.000  0.000  0.000  0.000  0.000  0.000  0.000  0.000  0.000  0.000  0.000  0.000  0.002
   40  0.000  0.000  0.000  0.000  0.000  0.000  0.000  0.000  0.000  0.000  0.000  0.000  0.000  0.000  0.000  0.000  0.000
   41  0.000  0.000  0.000  0.000  0.000  0.000  0.000  0.000  0.000  0.000  0.000  0.000  0.000  0.000  0.000  0.000  0.000
   42  0.000  0.000  0.000  0.000  0.000  0.000  0.000  0.000  0.000  0.000  0.000  0.000  0.000  0.000  0.000  0.000  0.000
   43  0.000  0.000  0.001  0.001  0.000  0.000  0.001  0.008  0.000  0.000  0.000  0.000  0.000  0.000  0.000  0.002  0.013
   44  0.000  0.000  0.000  0.000  0.000  0.000  0.013  0.004  0.000  0.000  0.000  0.000  0.000  0.000  0.000  0.002  0.020
   45  0.000  0.000  0.000  0.000  0.000  0.000  0.021  0.013  0.000  0.000  0.000  0.000  0.000  0.000  0.000  0.001  0.037
   46  0.001  0.000  0.001  0.004  0.000  0.000  0.036  0.000  0.000  0.000  0.000  0.000  0.001  0.002  0.001  0.000  0.046
   47  0.000  0.000  0.000  0.000  0.000  0.000  0.000  0.003  0.008  0.000  0.000  0.000  0.000  0.001  0.000  0.001  0.014
   48  0.000  0.000  0.001  0.001  0.000  0.000  0.001  0.007  0.000  0.000  0.000  0.000  0.000  0.000  0.000  0.002  0.013
   49  0.000  0.000  0.000  0.000  0.000  0.000  0.013  0.004  0.000  0.000  0.000  0.000  0.000  0.000  0.000  0.002  0.019
   50  0.000  0.000  0.000  0.000  0.000  0.000  0.021  0.014  0.000  0.000  0.000  0.000  0.000  0.000  0.000  0.001  0.038
   51  0.001  0.000  0.001  0.004  0.000  0.000  0.036  0.000  0.000  0.000  0.000  0.000  0.001  0.002  0.001  0.000  0.046
   52  0.000  0.000  0.000  0.000  0.000  0.000  0.000  0.003  0.008  0.000  0.000  0.000  0.000  0.001  0.000  0.001  0.014
   53  0.000  0.000  0.004  0.003  0.000  0.000  0.000  0.000  0.000  0.000  0.000  0.000  0.000  0.000  0.000  0.000  0.007
   54  0.001  0.000  0.007  0.074  0.000  0.000  0.000  0.000  0.000  0.000  0.000  0.000  0.000  0.000  0.000  0.000  0.083
   55  0.000  0.000  0.004  0.003  0.000  0.000  0.000  0.000  0.000  0.000  0.000  0.000  0.000  0.000  0.000  0.000  0.008
   56  0.001  0.000  0.007  0.074  0.000  0.000  0.000  0.000  0.000  0.000  0.000  0.000  0.000  0.000  0.000  0.000  0.083
tot    0.158  0.000  0.030  0.166  0.000  0.000  0.141  0.056  0.019  0.000  0.000  0.000  0.002  0.006  0.003  0.012  0.594
```

In LAK, on a 6×6×3 mesh, the Fermi level is at 2.8770 eV. The settings and the last cycles are below, and then, as a sample of VASP's projections, those of the highest filled band at the first k-point. The atoms are 42 H, 10 Sc, 4 Sb, in that order.

```
ENCUT = 500
ISMEAR = 0
SIGMA = 0.1
METAGGA = LAK
LORBIT = 1
RWIGS = 0.6 1.45 1.39

       N       E                     dE             d eps       ncg     rms          rms(c)
DAV:  11    -0.862513349984E+02   -0.75148E-04   -0.14396E-04 20504   0.171E-01    0.635E-03
DAV:  12    -0.862513137580E+02    0.21240E-04   -0.60770E-05 18456   0.123E-01
   1 F= -.86251314E+02 E0= -.86243006E+02  d E =-.166165E-01

band   105 # energy    1.64007412 # occ.  2.00000000
ion      s     py     pz     px    dxy    dyz    dz2    dxz  x2-y2  fy3x2   fxyz   fyz2    fz3   fxz2   fzx2    fx3    tot
    1  0.000  0.000  0.000  0.000  0.000  0.000  0.000  0.000  0.000  0.000  0.000  0.000  0.000  0.000  0.000  0.000  0.000
    2  0.000  0.000  0.000  0.000  0.000  0.000  0.000  0.000  0.000  0.000  0.000  0.000  0.000  0.000  0.000  0.000  0.000
    3  0.000  0.000  0.000  0.000  0.000  0.000  0.000  0.000  0.000  0.000  0.000  0.000  0.000  0.000  0.000  0.000  0.000
    4  0.000  0.000  0.000  0.000  0.000  0.000  0.000  0.000  0.000  0.000  0.000  0.000  0.000  0.000  0.000  0.000  0.000
    5  0.006  0.000  0.000  0.000  0.000  0.000  0.000  0.000  0.000  0.000  0.000  0.000  0.000  0.000  0.000  0.000  0.007
    6  0.000  0.000  0.000  0.000  0.000  0.000  0.000  0.000  0.000  0.000  0.000  0.000  0.000  0.000  0.000  0.000  0.000
    7  0.016  0.000  0.000  0.000  0.000  0.000  0.000  0.000  0.000  0.000  0.000  0.000  0.000  0.000  0.000  0.000  0.016
    8  0.013  0.000  0.000  0.000  0.000  0.000  0.000  0.000  0.000  0.000  0.000  0.000  0.000  0.000  0.000  0.000  0.013
    9  0.000  0.000  0.000  0.000  0.000  0.000  0.000  0.000  0.000  0.000  0.000  0.000  0.000  0.000  0.000  0.000  0.000
   10  0.000  0.000  0.000  0.000  0.000  0.000  0.000  0.000  0.000  0.000  0.000  0.000  0.000  0.000  0.000  0.000  0.000
   11  0.007  0.000  0.000  0.000  0.000  0.000  0.000  0.000  0.000  0.000  0.000  0.000  0.000  0.000  0.000  0.000  0.008
   12  0.016  0.000  0.000  0.000  0.000  0.000  0.000  0.000  0.000  0.000  0.000  0.000  0.000  0.000  0.000  0.000  0.017
   13  0.000  0.000  0.000  0.000  0.000  0.000  0.000  0.000  0.000  0.000  0.000  0.000  0.000  0.000  0.000  0.000  0.000
   14  0.000  0.000  0.000  0.000  0.000  0.000  0.000  0.000  0.000  0.000  0.000  0.000  0.000  0.000  0.000  0.000  0.000
   15  0.001  0.000  0.000  0.000  0.000  0.000  0.000  0.000  0.000  0.000  0.000  0.000  0.000  0.000  0.000  0.000  0.001
   16  0.006  0.000  0.000  0.000  0.000  0.000  0.000  0.000  0.000  0.000  0.000  0.000  0.000  0.000  0.000  0.000  0.006
   17  0.004  0.000  0.000  0.000  0.000  0.000  0.000  0.000  0.000  0.000  0.000  0.000  0.000  0.000  0.000  0.000  0.004
   18  0.013  0.000  0.000  0.000  0.000  0.000  0.000  0.000  0.000  0.000  0.000  0.000  0.000  0.000  0.000  0.000  0.013
   19  0.000  0.000  0.000  0.000  0.000  0.000  0.000  0.000  0.000  0.000  0.000  0.000  0.000  0.000  0.000  0.000  0.000
   20  0.004  0.000  0.000  0.000  0.000  0.000  0.000  0.000  0.000  0.000  0.000  0.000  0.000  0.000  0.000  0.000  0.004
   21  0.000  0.000  0.000  0.000  0.000  0.000  0.000  0.000  0.000  0.000  0.000  0.000  0.000  0.000  0.000  0.000  0.000
   22  0.000  0.000  0.000  0.000  0.000  0.000  0.000  0.000  0.000  0.000  0.000  0.000  0.000  0.000  0.000  0.000  0.000
   23  0.003  0.000  0.000  0.000  0.000  0.000  0.000  0.000  0.000  0.000  0.000  0.000  0.000  0.000  0.000  0.000  0.003
   24  0.003  0.000  0.000  0.000  0.000  0.000  0.000  0.000  0.000  0.000  0.000  0.000  0.000  0.000  0.000  0.000  0.003
   25  0.000  0.000  0.000  0.000  0.000  0.000  0.000  0.000  0.000  0.000  0.000  0.000  0.000  0.000  0.000  0.000  0.000
   26  0.007  0.000  0.000  0.000  0.000  0.000  0.000  0.000  0.000  0.000  0.000  0.000  0.000  0.000  0.000  0.000  0.008
   27  0.000  0.000  0.000  0.000  0.000  0.000  0.000  0.000  0.000  0.000  0.000  0.000  0.000  0.000  0.000  0.000  0.000
   28  0.002  0.000  0.000  0.000  0.000  0.000  0.000  0.000  0.000  0.000  0.000  0.000  0.000  0.000  0.000  0.000  0.002
   29  0.000  0.000  0.000  0.000  0.000  0.000  0.000  0.000  0.000  0.000  0.000  0.000  0.000  0.000  0.000  0.000  0.000
   30  0.000  0.000  0.000  0.000  0.000  0.000  0.000  0.000  0.000  0.000  0.000  0.000  0.000  0.000  0.000  0.000  0.000
   31  0.000  0.000  0.000  0.000  0.000  0.000  0.000  0.000  0.000  0.000  0.000  0.000  0.000  0.000  0.000  0.000  0.000
   32  0.007  0.000  0.000  0.000  0.000  0.000  0.000  0.000  0.000  0.000  0.000  0.000  0.000  0.000  0.000  0.000  0.007
   33  0.001  0.000  0.000  0.000  0.000  0.000  0.000  0.000  0.000  0.000  0.000  0.000  0.000  0.000  0.000  0.000  0.001
   34  0.000  0.000  0.000  0.000  0.000  0.000  0.000  0.000  0.000  0.000  0.000  0.000  0.000  0.000  0.000  0.000  0.000
   35  0.000  0.000  0.000  0.000  0.000  0.000  0.000  0.000  0.000  0.000  0.000  0.000  0.000  0.000  0.000  0.000  0.000
   36  0.016  0.000  0.000  0.000  0.000  0.000  0.000  0.000  0.000  0.000  0.000  0.000  0.000  0.000  0.000  0.000  0.017
   37  0.006  0.000  0.000  0.000  0.000  0.000  0.000  0.000  0.000  0.000  0.000  0.000  0.000  0.000  0.000  0.000  0.006
   38  0.016  0.000  0.000  0.000  0.000  0.000  0.000  0.000  0.000  0.000  0.000  0.000  0.000  0.000  0.000  0.000  0.016
   39  0.002  0.000  0.000  0.000  0.000  0.000  0.000  0.000  0.000  0.000  0.000  0.000  0.000  0.000  0.000  0.000  0.002
   40  0.000  0.000  0.000  0.000  0.000  0.000  0.000  0.000  0.000  0.000  0.000  0.000  0.000  0.000  0.000  0.000  0.000
   41  0.000  0.000  0.000  0.000  0.000  0.000  0.000  0.000  0.000  0.000  0.000  0.000  0.000  0.000  0.000  0.000  0.000
   42  0.000  0.000  0.000  0.000  0.000  0.000  0.000  0.000  0.000  0.000  0.000  0.000  0.000  0.000  0.000  0.000  0.000
   43  0.000  0.000  0.001  0.001  0.000  0.000  0.001  0.007  0.000  0.000  0.000  0.000  0.000  0.000  0.000  0.002  0.013
   44  0.000  0.000  0.000  0.000  0.000  0.000  0.012  0.004  0.000  0.000  0.000  0.000  0.000  0.000  0.000  0.002  0.019
   45  0.000  0.000  0.000  0.000  0.000  0.000  0.020  0.012  0.000  0.000  0.000  0.000  0.000  0.000  0.000  0.001  0.035
   46  0.001  0.000  0.001  0.004  0.000  0.000  0.035  0.000  0.000  0.000  0.000  0.000  0.001  0.002  0.001  0.000  0.045
   47  0.000  0.000  0.000  0.000  0.000  0.000  0.000  0.003  0.007  0.000  0.000  0.000  0.000  0.001  0.000  0.001  0.012
   48  0.000  0.000  0.001  0.001  0.000  0.000  0.001  0.006  0.000  0.000  0.000  0.000  0.000  0.000  0.000  0.002  0.012
   49  0.000  0.000  0.000  0.000  0.000  0.000  0.012  0.004  0.000  0.000  0.000  0.000  0.000  0.000  0.000  0.002  0.018
   50  0.000  0.000  0.000  0.000  0.000  0.000  0.019  0.013  0.000  0.000  0.000  0.000  0.000  0.000  0.000  0.001  0.035
   51  0.001  0.000  0.001  0.004  0.000  0.000  0.035  0.000  0.000  0.000  0.000  0.000  0.001  0.002  0.001  0.000  0.045
   52  0.000  0.000  0.000  0.000  0.000  0.000  0.000  0.003  0.007  0.000  0.000  0.000  0.000  0.001  0.000  0.001  0.012
   53  0.000  0.000  0.004  0.003  0.000  0.000  0.000  0.000  0.000  0.000  0.000  0.000  0.000  0.000  0.000  0.000  0.007
   54  0.001  0.000  0.007  0.075  0.000  0.000  0.000  0.000  0.000  0.000  0.000  0.000  0.000  0.000  0.000  0.000  0.084
   55  0.000  0.000  0.004  0.003  0.000  0.000  0.000  0.000  0.000  0.000  0.000  0.000  0.000  0.000  0.000  0.000  0.008
   56  0.001  0.000  0.007  0.076  0.000  0.000  0.000  0.000  0.000  0.000  0.000  0.000  0.000  0.000  0.000  0.000  0.085
tot    0.158  0.000  0.030  0.169  0.000  0.000  0.135  0.051  0.017  0.000  0.000  0.000  0.002  0.006  0.003  0.013  0.584
```

The filled states of r²SCAN, per eV and atom, summed from VASP's projections with a Gaussian of standard deviation 0.15 eV, and the two spectra in barns per eV and atom, are below. Rows with next to no filled states are left out.

| Binding energy (eV) | H s | H p | Sc s | Sc p | Sc d | Sb s | Sb p | Sb d | At 1.5 keV | At 6 keV |
| --- | --- | --- | --- | --- | --- | --- | --- | --- | --- | --- |
| -0.2 | 0.000 | 0.000 | 0.000 | 0.000 | 0.004 | 0.000 | 0.000 | 0.000 | 0.884 | 0.0173 |
| 0.0 | 0.000 | 0.000 | 0.000 | 0.000 | 0.014 | 0.000 | 0.000 | 0.000 | 2.33 | 0.0622 |
| 0.2 | 0.000 | 0.000 | 0.000 | 0.000 | 0.014 | 0.000 | 0.001 | 0.000 | 5.8 | 0.201 |
| 0.4 | 0.000 | 0.000 | 0.000 | 0.000 | 0.010 | 0.001 | 0.007 | 0.000 | 11.9 | 0.459 |
| 0.6 | 0.001 | 0.000 | 0.000 | 0.001 | 0.014 | 0.002 | 0.016 | 0.001 | 16.3 | 0.649 |
| 0.8 | 0.001 | 0.000 | 0.000 | 0.000 | 0.008 | 0.001 | 0.010 | 0.001 | 15.2 | 0.618 |
| 1.0 | 0.001 | 0.000 | 0.000 | 0.000 | 0.005 | 0.000 | 0.005 | 0.000 | 15.2 | 0.637 |
| 1.2 | 0.003 | 0.000 | 0.000 | 0.001 | 0.013 | 0.002 | 0.017 | 0.000 | 22.8 | 0.975 |
| 1.4 | 0.004 | 0.000 | 0.001 | 0.002 | 0.022 | 0.003 | 0.029 | 0.000 | 33.9 | 1.45 |
| 1.6 | 0.006 | 0.000 | 0.001 | 0.002 | 0.024 | 0.002 | 0.033 | 0.001 | 43 | 1.82 |
| 1.8 | 0.008 | 0.000 | 0.001 | 0.003 | 0.031 | 0.002 | 0.044 | 0.001 | 48.4 | 2.02 |
| 2.0 | 0.008 | 0.000 | 0.001 | 0.003 | 0.030 | 0.002 | 0.041 | 0.001 | 47.6 | 1.98 |
| 2.2 | 0.007 | 0.000 | 0.001 | 0.002 | 0.027 | 0.001 | 0.034 | 0.001 | 41.9 | 1.73 |
| 2.4 | 0.005 | 0.000 | 0.001 | 0.002 | 0.022 | 0.001 | 0.025 | 0.000 | 37.6 | 1.55 |
| 2.6 | 0.012 | 0.000 | 0.001 | 0.004 | 0.031 | 0.001 | 0.035 | 0.000 | 36.8 | 1.5 |
| 2.8 | 0.016 | 0.000 | 0.001 | 0.004 | 0.029 | 0.001 | 0.029 | 0.000 | 34.1 | 1.38 |
| 3.0 | 0.017 | 0.000 | 0.001 | 0.002 | 0.022 | 0.001 | 0.019 | 0.000 | 29.6 | 1.19 |
| 3.2 | 0.024 | 0.000 | 0.001 | 0.003 | 0.029 | 0.002 | 0.019 | 0.000 | 27.3 | 1.06 |
| 3.4 | 0.041 | 0.000 | 0.001 | 0.005 | 0.043 | 0.001 | 0.017 | 0.000 | 26.2 | 0.958 |
| 3.6 | 0.051 | 0.000 | 0.001 | 0.006 | 0.047 | 0.001 | 0.012 | 0.000 | 25.3 | 0.88 |
| 3.8 | 0.060 | 0.001 | 0.001 | 0.007 | 0.051 | 0.002 | 0.011 | 0.000 | 27 | 0.929 |
| 4.0 | 0.061 | 0.001 | 0.002 | 0.008 | 0.049 | 0.004 | 0.016 | 0.001 | 30.7 | 1.08 |
| 4.2 | 0.051 | 0.000 | 0.001 | 0.007 | 0.041 | 0.003 | 0.018 | 0.001 | 33.6 | 1.2 |
| 4.4 | 0.058 | 0.000 | 0.001 | 0.009 | 0.043 | 0.003 | 0.019 | 0.001 | 34.5 | 1.2 |
| 4.6 | 0.062 | 0.000 | 0.001 | 0.011 | 0.046 | 0.003 | 0.015 | 0.001 | 32.6 | 1.08 |
| 4.8 | 0.062 | 0.000 | 0.001 | 0.012 | 0.044 | 0.003 | 0.010 | 0.001 | 29.3 | 0.914 |
| 5.0 | 0.066 | 0.000 | 0.002 | 0.016 | 0.045 | 0.002 | 0.008 | 0.001 | 26 | 0.756 |
| 5.2 | 0.053 | 0.000 | 0.002 | 0.014 | 0.034 | 0.002 | 0.005 | 0.000 | 22.9 | 0.629 |
| 5.4 | 0.048 | 0.000 | 0.003 | 0.016 | 0.024 | 0.001 | 0.004 | 0.000 | 21.5 | 0.575 |
| 5.6 | 0.052 | 0.000 | 0.004 | 0.018 | 0.022 | 0.002 | 0.004 | 0.000 | 21.7 | 0.595 |
| 5.8 | 0.051 | 0.000 | 0.006 | 0.016 | 0.021 | 0.002 | 0.004 | 0.000 | 21.3 | 0.614 |
| 6.0 | 0.047 | 0.000 | 0.007 | 0.012 | 0.017 | 0.002 | 0.003 | 0.000 | 19.2 | 0.579 |
| 6.2 | 0.067 | 0.002 | 0.007 | 0.009 | 0.011 | 0.001 | 0.002 | 0.000 | 16.8 | 0.528 |
| 6.4 | 0.111 | 0.003 | 0.007 | 0.007 | 0.009 | 0.002 | 0.001 | 0.000 | 15.9 | 0.527 |
| 6.6 | 0.149 | 0.005 | 0.008 | 0.006 | 0.009 | 0.002 | 0.002 | 0.000 | 16.6 | 0.581 |
| 6.8 | 0.167 | 0.005 | 0.009 | 0.007 | 0.009 | 0.003 | 0.002 | 0.000 | 17.2 | 0.624 |
| 7.0 | 0.141 | 0.004 | 0.008 | 0.006 | 0.007 | 0.003 | 0.002 | 0.000 | 15.7 | 0.591 |
| 7.2 | 0.088 | 0.003 | 0.005 | 0.004 | 0.003 | 0.002 | 0.001 | 0.000 | 13.4 | 0.52 |
| 7.4 | 0.057 | 0.002 | 0.007 | 0.004 | 0.003 | 0.003 | 0.001 | 0.000 | 12.1 | 0.481 |
| 7.6 | 0.057 | 0.002 | 0.006 | 0.004 | 0.002 | 0.002 | 0.001 | 0.000 | 11.7 | 0.474 |
| 7.8 | 0.044 | 0.001 | 0.007 | 0.003 | 0.002 | 0.003 | 0.001 | 0.000 | 11.8 | 0.492 |
| 8.0 | 0.023 | 0.000 | 0.008 | 0.003 | 0.003 | 0.003 | 0.001 | 0.000 | 12.1 | 0.52 |
| 8.2 | 0.019 | 0.000 | 0.008 | 0.003 | 0.003 | 0.003 | 0.001 | 0.000 | 11.8 | 0.524 |
| 8.4 | 0.030 | 0.001 | 0.006 | 0.002 | 0.002 | 0.003 | 0.001 | 0.000 | 11.8 | 0.561 |
| 8.6 | 0.042 | 0.001 | 0.005 | 0.002 | 0.002 | 0.006 | 0.000 | 0.000 | 14.4 | 0.767 |
| 8.8 | 0.034 | 0.001 | 0.004 | 0.002 | 0.002 | 0.013 | 0.000 | 0.000 | 20.6 | 1.21 |
| 9.0 | 0.028 | 0.001 | 0.003 | 0.002 | 0.001 | 0.025 | 0.001 | 0.000 | 28.4 | 1.75 |
| 9.2 | 0.031 | 0.001 | 0.003 | 0.002 | 0.001 | 0.034 | 0.001 | 0.000 | 32.4 | 2.03 |
| 9.4 | 0.028 | 0.001 | 0.003 | 0.002 | 0.001 | 0.024 | 0.001 | 0.000 | 30.5 | 1.92 |
| 9.6 | 0.013 | 0.000 | 0.002 | 0.001 | 0.000 | 0.021 | 0.001 | 0.000 | 27.5 | 1.76 |
| 9.8 | 0.004 | 0.000 | 0.001 | 0.001 | 0.000 | 0.026 | 0.001 | 0.000 | 25.8 | 1.67 |
| 10.0 | 0.002 | 0.000 | 0.001 | 0.001 | 0.000 | 0.018 | 0.001 | 0.000 | 24.4 | 1.6 |
| 10.2 | 0.002 | 0.000 | 0.001 | 0.001 | 0.000 | 0.023 | 0.001 | 0.000 | 25.5 | 1.68 |
| 10.4 | 0.002 | 0.000 | 0.001 | 0.001 | 0.000 | 0.026 | 0.001 | 0.000 | 29.4 | 1.94 |
| 10.6 | 0.003 | 0.000 | 0.001 | 0.001 | 0.000 | 0.031 | 0.001 | 0.000 | 34.8 | 2.3 |
| 10.8 | 0.004 | 0.000 | 0.002 | 0.001 | 0.000 | 0.040 | 0.001 | 0.000 | 39 | 2.58 |
| 11.0 | 0.004 | 0.000 | 0.002 | 0.001 | 0.000 | 0.040 | 0.001 | 0.000 | 36.3 | 2.4 |
| 11.2 | 0.002 | 0.000 | 0.002 | 0.001 | 0.000 | 0.023 | 0.000 | 0.000 | 25.9 | 1.71 |
| 11.4 | 0.001 | 0.000 | 0.001 | 0.000 | 0.000 | 0.010 | 0.000 | 0.000 | 13.7 | 0.903 |
| 11.6 | 0.000 | 0.000 | 0.000 | 0.000 | 0.000 | 0.002 | 0.000 | 0.000 | 5.23 | 0.343 |
| 29.0 | 0.000 | 0.000 | 0.000 | 0.000 | 0.000 | 0.000 | 0.000 | 0.002 | 346 | 4.75 |
| 29.2 | 0.000 | 0.000 | 0.000 | 0.016 | 0.000 | 0.000 | 0.000 | 0.081 | 1510 | 20.7 |
| 29.4 | 0.000 | 0.000 | 0.000 | 0.191 | 0.000 | 0.000 | 0.000 | 0.774 | 3760 | 51.5 |
| 29.6 | 0.000 | 0.000 | 0.000 | 0.714 | 0.000 | 0.000 | 0.000 | 1.663 | 5500 | 75.1 |
| 29.8 | 0.001 | 0.000 | 0.000 | 1.244 | 0.000 | 0.000 | 0.000 | 0.866 | 5020 | 68.3 |
| 30.0 | 0.002 | 0.000 | 0.000 | 1.473 | 0.000 | 0.000 | 0.000 | 0.124 | 3260 | 44 |
| 30.2 | 0.001 | 0.000 | 0.000 | 1.051 | 0.000 | 0.000 | 0.000 | 0.016 | 1770 | 23.6 |
| 30.4 | 0.000 | 0.000 | 0.000 | 0.399 | 0.000 | 0.000 | 0.000 | 0.004 | 822 | 10.9 |
| 30.6 | 0.000 | 0.000 | 0.000 | 0.057 | 0.000 | 0.000 | 0.000 | 0.001 | 286 | 3.78 |
| 30.8 | 0.000 | 0.000 | 0.000 | 0.002 | 0.000 | 0.000 | 0.000 | 0.000 | 65.8 | 0.871 |
